# Phonons of S12 in DFT: TiBe2Se3O10

Calculated with VASP (r²SCAN+rVV10) and phonopy.

## The displacements

| Run | Atom | Displacement (Å) | Energy above the undisplaced cell (meV) | Restoring force over displacement (eV/Å²) | Electronic steps |
| --- | --- | --- | --- | --- | --- |
| 1 | Be 1 | 0.0157 0.0124 −0.0000 | 2.44 | 11.924 | 11 |
| 2 | Be 1 | 0.0056 −0.0151 0.0118 | 2.84 | 13.810 | 11 |
| 3 | Be 1 | 0.0138 −0.0083 −0.0119 | 3.23 | 16.208 | 11 |
| 4 | Be 7 | 0.0157 0.0124 −0.0000 | 2.89 | 14.606 | 11 |
| 5 | Be 7 | 0.0056 −0.0151 0.0118 | 2.41 | 12.173 | 11 |
| 6 | Be 7 | 0.0138 −0.0083 −0.0119 | 3.13 | 15.352 | 11 |
| 7 | O 13 | 0.0157 0.0124 −0.0000 | 4.20 | 19.726 | 11 |
| 8 | O 13 | 0.0056 −0.0151 0.0118 | 1.32 | 6.675 | 11 |
| 9 | O 13 | 0.0138 −0.0083 −0.0119 | 1.61 | 7.363 | 11 |
| 10 | O 19 | 0.0157 0.0124 −0.0000 | 3.70 | 17.849 | 11 |
| 11 | O 19 | 0.0056 −0.0151 0.0118 | 6.12 | 30.036 | 11 |
| 12 | O 19 | 0.0138 −0.0083 −0.0119 | 1.82 | 9.182 | 11 |
| 13 | O 25 | 0.0157 0.0124 −0.0000 | 3.95 | 18.698 | 11 |
| 14 | O 25 | 0.0056 −0.0151 0.0118 | 3.15 | 16.452 | 11 |
| 15 | O 25 | 0.0138 −0.0083 −0.0119 | 2.59 | 12.550 | 11 |
| 16 | O 31 | 0.0157 0.0124 −0.0000 | 2.46 | 12.513 | 11 |
| 17 | O 31 | 0.0056 −0.0151 0.0118 | 3.97 | 21.085 | 11 |
| 18 | O 31 | 0.0138 −0.0083 −0.0119 | 2.02 | 10.658 | 11 |
| 19 | O 37 | 0.0157 0.0124 −0.0000 | 2.80 | 14.123 | 11 |
| 20 | O 37 | 0.0056 −0.0151 0.0118 | 0.53 | 3.470 | 11 |
| 21 | O 37 | 0.0138 −0.0083 −0.0119 | 7.52 | 38.130 | 11 |
| 22 | O 43 | 0.0157 0.0124 −0.0000 | 2.50 | 12.520 | 11 |
| 23 | O 43 | 0.0056 −0.0151 0.0118 | 0.65 | 3.751 | 11 |
| 24 | O 43 | 0.0138 −0.0083 −0.0119 | 7.76 | 38.775 | 11 |
| 25 | O 49 | 0.0157 0.0124 −0.0000 | 5.16 | 25.096 | 11 |
| 26 | O 49 | 0.0056 −0.0151 0.0118 | 2.51 | 12.138 | 10 |
| 27 | O 49 | 0.0138 −0.0083 −0.0119 | 4.73 | 23.943 | 10 |
| 28 | O 55 | 0.0157 0.0124 −0.0000 | 3.54 | 18.212 | 11 |
| 29 | O 55 | 0.0056 −0.0151 0.0118 | 1.77 | 8.001 | 11 |
| 30 | O 55 | 0.0138 −0.0083 −0.0119 | 6.60 | 31.594 | 11 |
| 31 | O 61 | 0.0157 0.0124 −0.0000 | 5.18 | 26.624 | 11 |
| 32 | O 61 | 0.0056 −0.0151 0.0118 | 4.99 | 24.515 | 11 |
| 33 | O 61 | 0.0138 −0.0083 −0.0119 | 1.95 | 9.665 | 11 |
| 34 | O 67 | 0.0157 0.0124 −0.0000 | 1.46 | 7.902 | 11 |
| 35 | O 67 | 0.0056 −0.0151 0.0118 | 3.81 | 19.489 | 11 |
| 36 | O 67 | 0.0138 −0.0083 −0.0119 | 1.19 | 5.338 | 11 |
| 37 | Ti 73 | 0.0157 0.0124 −0.0000 | 6.40 | 33.431 | 11 |
| 38 | Ti 73 | 0.0056 −0.0151 0.0118 | 6.53 | 31.963 | 11 |
| 39 | Ti 73 | 0.0138 −0.0083 −0.0119 | 6.49 | 32.811 | 10 |
| 40 | Se 79 | 0.0157 0.0124 −0.0000 | 6.31 | 31.910 | 11 |
| 41 | Se 79 | 0.0056 −0.0151 0.0118 | 5.71 | 27.911 | 11 |
| 42 | Se 79 | 0.0138 −0.0083 −0.0119 | 8.73 | 44.967 | 11 |
| 43 | Se 85 | 0.0157 0.0124 −0.0000 | 7.92 | 38.252 | 11 |
| 44 | Se 85 | 0.0056 −0.0151 0.0118 | 7.16 | 36.325 | 11 |
| 45 | Se 85 | 0.0138 −0.0083 −0.0119 | 7.92 | 39.994 | 11 |
| 46 | Se 91 | 0.0157 0.0124 −0.0000 | 6.95 | 35.971 | 11 |
| 47 | Se 91 | 0.0056 −0.0151 0.0118 | 7.20 | 35.357 | 11 |
| 48 | Se 91 | 0.0138 −0.0083 −0.0119 | 6.79 | 33.807 | 11 |
| 49 | Be 1 | −0.0157 −0.0124 0.0000 | 2.44 | 12.456 | 11 |
| 50 | Be 1 | −0.0056 0.0151 −0.0118 | 2.81 | 14.450 | 11 |
| 51 | Be 1 | −0.0138 0.0083 0.0119 | 3.11 | 15.501 | 11 |
| 52 | Be 7 | −0.0157 −0.0124 0.0000 | 2.71 | 13.420 | 11 |
| 53 | Be 7 | −0.0056 0.0151 −0.0118 | 2.44 | 12.020 | 11 |
| 54 | Be 7 | −0.0138 0.0083 0.0119 | 3.19 | 16.242 | 11 |
| 55 | O 13 | −0.0157 −0.0124 0.0000 | 3.83 | 20.399 | 11 |
| 56 | O 13 | −0.0056 0.0151 −0.0118 | 1.38 | 6.812 | 11 |
| 57 | O 13 | −0.0138 0.0083 0.0119 | 1.36 | 7.474 | 11 |
| 58 | O 19 | −0.0157 −0.0124 0.0000 | 3.66 | 18.977 | 11 |
| 59 | O 19 | −0.0056 0.0151 −0.0118 | 5.59 | 28.463 | 11 |
| 60 | O 19 | −0.0138 0.0083 0.0119 | 1.90 | 9.421 | 11 |
| 61 | O 25 | −0.0157 −0.0124 0.0000 | 3.73 | 19.691 | 11 |
| 62 | O 25 | −0.0056 0.0151 −0.0118 | 3.46 | 16.586 | 11 |
| 63 | O 25 | −0.0138 0.0083 0.0119 | 2.47 | 12.786 | 11 |
| 64 | O 31 | −0.0157 −0.0124 0.0000 | 2.57 | 12.653 | 11 |
| 65 | O 31 | −0.0056 0.0151 −0.0118 | 4.15 | 19.575 | 11 |
| 66 | O 31 | −0.0138 0.0083 0.0119 | 2.22 | 10.588 | 11 |
| 67 | O 37 | −0.0157 −0.0124 0.0000 | 2.75 | 13.625 | 11 |
| 68 | O 37 | −0.0056 0.0151 −0.0118 | 0.87 | 3.497 | 11 |
| 69 | O 37 | −0.0138 0.0083 0.0119 | 7.34 | 36.201 | 11 |
| 70 | O 43 | −0.0157 −0.0124 0.0000 | 2.60 | 12.975 | 11 |
| 71 | O 43 | −0.0056 0.0151 −0.0118 | 0.86 | 3.766 | 11 |
| 72 | O 43 | −0.0138 0.0083 0.0119 | 8.14 | 40.747 | 11 |
| 73 | O 49 | −0.0157 −0.0124 0.0000 | 5.07 | 25.932 | 10 |
| 74 | O 49 | −0.0056 0.0151 −0.0118 | 2.37 | 12.214 | 11 |
| 75 | O 49 | −0.0138 0.0083 0.0119 | 4.63 | 22.768 | 10 |
| 76 | O 55 | −0.0157 −0.0124 0.0000 | 3.59 | 17.410 | 11 |
| 77 | O 55 | −0.0056 0.0151 −0.0118 | 1.48 | 8.201 | 11 |
| 78 | O 55 | −0.0138 0.0083 0.0119 | 6.73 | 35.101 | 11 |
| 79 | O 61 | −0.0157 −0.0124 0.0000 | 5.04 | 24.488 | 11 |
| 80 | O 61 | −0.0056 0.0151 −0.0118 | 4.81 | 24.471 | 11 |
| 81 | O 61 | −0.0138 0.0083 0.0119 | 1.86 | 9.356 | 11 |
| 82 | O 67 | −0.0157 −0.0124 0.0000 | 1.74 | 8.035 | 11 |
| 83 | O 67 | −0.0056 0.0151 −0.0118 | 3.84 | 18.778 | 11 |
| 84 | O 67 | −0.0138 0.0083 0.0119 | 0.98 | 5.487 | 11 |
| 85 | Ti 73 | −0.0157 −0.0124 0.0000 | 6.83 | 32.750 | 11 |
| 86 | Ti 73 | −0.0056 0.0151 −0.0118 | 6.42 | 32.823 | 11 |
| 87 | Ti 73 | −0.0138 0.0083 0.0119 | 6.83 | 33.792 | 10 |
| 88 | Se 79 | −0.0157 −0.0124 0.0000 | 6.17 | 30.448 | 11 |
| 89 | Se 79 | −0.0056 0.0151 −0.0118 | 5.81 | 29.712 | 11 |
| 90 | Se 79 | −0.0138 0.0083 0.0119 | 8.56 | 41.522 | 11 |
| 91 | Se 85 | −0.0157 −0.0124 0.0000 | 7.69 | 39.857 | 11 |
| 92 | Se 85 | −0.0056 0.0151 −0.0118 | 7.04 | 34.675 | 11 |
| 93 | Se 85 | −0.0138 0.0083 0.0119 | 7.41 | 36.704 | 11 |
| 94 | Se 91 | −0.0157 −0.0124 0.0000 | 7.43 | 35.939 | 11 |
| 95 | Se 91 | −0.0056 0.0151 −0.0118 | 7.43 | 37.840 | 11 |
| 96 | Se 91 | −0.0138 0.0083 0.0119 | 7.32 | 36.778 | 11 |

## The run that the report quotes

```
DAV:   5    -0.915648908628E+03    0.35433E-02   -0.18817E-02  1384   0.102E+00    0.272E-01
DAV:   6    -0.915649016043E+03   -0.10741E-03   -0.12391E-02  1384   0.471E-01    0.131E-01
DAV:   7    -0.915648753740E+03    0.26230E-03   -0.14268E-03  1336   0.249E-01    0.485E-02
DAV:   8    -0.915648794650E+03   -0.40911E-04   -0.66912E-04  1376   0.925E-02    0.307E-02
DAV:   9    -0.915648792839E+03    0.18118E-05   -0.40587E-05  1240   0.376E-02    0.200E-02
DAV:  10    -0.915648786994E+03    0.58451E-05   -0.76819E-06   728   0.229E-02    0.852E-03
DAV:  11    -0.915648787677E+03   -0.68353E-06   -0.23268E-05   960   0.161E-02
   1 F= -.91564879E+03 E0= -.91564879E+03  d E =-.162554E-20
```

```
  FREE ENERGIE OF THE ION-ELECTRON SYSTEM (eV)
  ---------------------------------------------------
  free  energy   TOTEN  =      -915.64878768 eV

  energy  without entropy=     -915.64878768  energy(sigma->0) =     -915.64878768
 POSITION                                       TOTAL-FORCE (eV/Angst)
 -----------------------------------------------------------------------------------
      9.93286     -3.38274     -1.99514        -0.006051     -0.001637     -0.005971
     14.55837     -3.37134     -2.01671        -0.008009      0.002390     -0.008741
     10.77468     -9.96236     -2.02170        -0.002352      0.003282     -0.011453
      7.60752     -5.26790      4.67645         0.000266      0.004326     -0.002319
      9.09104      3.19688     -1.96857        -0.003171      0.001295     -0.001779
      5.30736     -3.39414     -1.97357         0.006269     -0.012536     -0.026088
     10.20587     -9.55741      1.93551         0.029706     -0.059678      0.003193
     11.68940     -1.09264     -4.70952         0.008000      0.002509      0.004019
     16.31490     -1.08123     -4.73109        -0.002587      0.005151      0.003826
      4.73855     -2.98920      1.98365        -0.000256      0.000347     -0.000032
      9.36406     -2.97780      1.96208        -0.001505      0.001537      0.002026
     13.98956     -2.96640      1.94051        -0.003284     -0.001820      0.003657
      3.41911     -0.14086      1.02580        -0.010528     -0.002569      0.000326
      8.04461     -0.12945      1.00423        -0.009808     -0.005406      0.001730
     12.67012     -0.11805      0.98266        -0.010386     -0.005175      0.002409
      8.88643     -6.70907      0.97767        -0.013558     -0.009897     -0.001681
     13.51194     -6.69767      0.95610        -0.018222     -0.011466     -0.004483
     14.99546      1.76711     -5.68893        -0.059412     -0.032714     -0.056747
      7.59586     -2.64191     -4.82939         0.007567      0.647502     -0.207985
     12.21575     -2.61540     -4.86280        -0.007453      0.002386     -0.011271
      9.04859      2.07906      1.83536        -0.005784     -0.001004     -0.009428
      5.26490     -4.51196      1.83036        -0.006477      0.000544     -0.008772
      9.89041     -4.50056      1.80879        -0.005558     -0.002097     -0.008804
     14.51592     -4.48916      1.78722        -0.007079      0.003759     -0.011862
     13.81517     -9.40972      0.59080        -0.010189     -0.006305      0.003260
      7.50602      3.73811      0.66550        -0.004338     -0.012522      0.003652
      3.72234     -2.85291      0.66051        -0.002692     -0.007373      0.007094
      8.34784     -2.84151      0.63894        -0.004066     -0.005554      0.007327
     12.97335     -2.83011      0.61737        -0.004021     -0.007289      0.006012
      9.18966     -9.42113      0.61237         0.050508     -0.055821      0.042515
      6.53932     -3.10901     -0.89656         0.009703     -0.003007      0.010250
     11.16483     -3.09761     -0.91813         0.008394     -0.006564      0.005120
     15.79033     -3.08621     -0.93970         0.014482     -0.008826      0.010121
     12.00665     -9.67723     -0.94469         0.003221     -0.005201      0.007368
      8.83949     -4.98278      5.75346         0.005463     -0.011191     -0.000525
     10.32301      3.48200     -0.89157         0.006229     -0.006130      0.003299
     10.47639     -4.02221     -3.36108         0.007127     -0.004190      0.007363
     15.10190     -4.01081     -3.38265         0.002917     -0.004829      0.008687
      3.52555     -5.91877      3.33208         0.000892     -0.002895      0.009506
      8.15105     -5.90737      3.31051         0.004019     -0.005799      0.005809
     12.77656     -5.89597      3.28894         0.002272     -0.004716      0.004713
      5.85089     -4.03361     -3.33951        -0.051241      0.017114      0.033176
      6.38136     -0.60239     -3.34224         0.024666     -0.018040     -0.023119
     11.00686     -0.59099     -3.36381         0.003189     -0.003499     -0.000153
     15.63237     -0.57959     -3.38538        -0.000658     -0.012428      0.006303
      4.05601     -2.48756      3.32935         0.004029     -0.005133      0.003904
      8.68152     -2.47616      3.30778         0.005929     -0.004169     -0.000191
     13.30702     -2.46475      3.28621         0.006568     -0.003956     -0.001868
     11.37238     -8.48786      1.63589        -0.026472     -0.042805      0.008829
     12.85591     -0.02308     -5.00914        -0.013566     -0.007026     -0.001026
      1.27955     -1.93104      1.70559         0.002082     -0.005711     -0.012094
      5.90506     -1.91964      1.68402        -0.005336     -0.002184     -0.005275
     10.53056     -1.90824      1.66245        -0.005225     -0.002694     -0.006108
      6.74688     -8.49926      1.65746        -0.000445     -0.001352     -0.009143
      8.83495     -4.48352     -1.40704        -0.001647      0.011576      0.007883
     13.46046     -4.47212     -1.42861        -0.001187      0.010264      0.002946
     18.08596     -4.46072     -1.45018        -0.002247      0.012373      0.009009
      6.50961     -6.36869      5.26455        -0.007714      0.009229      0.005309
      7.99313      2.09609     -1.38048        -0.000363      0.010370     -0.000583
     12.61864      2.10749     -1.40205        -0.008094      0.010781      0.005994
      9.08435     -2.03619     -2.17511         0.001869      0.008347     -0.000182
     13.70985     -2.02479     -2.19668         0.001781     -0.003580      0.002031
      9.92617     -8.61581     -2.20167         0.001374     -0.000632      0.001768
      6.75900     -3.92136      4.49648        -0.000684      0.000078     -0.000876
     11.38451     -3.90995      4.47491         0.001458      0.003287     -0.002146
      4.45884     -2.04759     -2.15354        -0.001119      0.016238     -0.000597
      5.96678     -0.34438     -0.82545         0.001505      0.007288      0.004158
     10.59229     -0.33298     -0.84702         0.004271      0.005775      0.010774
      6.80860     -6.92400     -0.85202         0.012399     -0.001329      0.022820
     11.43411     -6.91260     -0.87359         0.008438      0.000631      0.017860
     16.05961     -6.90120     -0.89516        -0.002138      0.012836      0.002251
      1.34128     -0.35578     -0.80388         0.003494      0.008557      0.006740
     12.36404     -8.03877      0.33332         0.026746      0.021953     -0.017779
     13.84757      0.42601     -6.31171         0.030778      0.028736      0.008733
      2.27121     -1.48195      0.40303         0.002972      0.005708      0.003289
      6.89672     -1.47055      0.38146         0.010995      0.003696     -0.002089
     11.52222     -1.45915      0.35989         0.007901      0.008359     -0.004879
      7.73854     -8.05017      0.35489        -0.007492      0.028277     -0.008592
      7.71137     -4.24382     -0.20442         0.001864     -0.001215     -0.015745
     12.33687     -4.23242     -0.22599         0.001112      0.000450     -0.009017
     16.96238     -4.22102     -0.24756        -0.021961     -0.019390     -0.029884
     13.17869    -10.81204     -0.25255         0.015851     -0.006514     -0.012784
      6.86955      2.33579     -0.17785         0.001096      0.003183     -0.004384
     11.49506      2.34719     -0.19942         0.003302     -0.002471     -0.009372
      9.68164     -0.47177     -2.34040        -0.006173     -0.008768      0.003648
     14.30714     -0.46036     -2.36197        -0.005996      0.001162     -0.016658
     10.52346     -7.05138     -2.36696        -0.011620     -0.002631     -0.008917
      7.35629     -2.35693      4.33119        -0.006413     -0.004716      0.002330
     11.98180     -2.34553      4.30962        -0.009922     -0.008650      0.002364
      5.05613     -0.48317     -2.31883        -0.019559     -0.015616      0.012724
      7.28793     -4.16511     -4.21525         0.012767     -0.474979      0.223143
     11.91344     -4.15371     -4.23682         0.008482      0.006025      0.002489
      8.74627      0.54074      2.46134         0.010522      0.008986     -0.001724
      4.96259     -6.05027      2.45634         0.011099      0.008163     -0.002064
      9.58809     -6.03887      2.43477         0.010538      0.012814      0.003737
     14.21360     -6.02747      2.41320         0.017945      0.006409      0.007693
 -----------------------------------------------------------------------------------
    total drift:                               -0.005876      0.012954      0.000248
```

## Frequencies at the wave vectors that the supercell holds, in THz

(0.500, 0.000, 0.500): 1.15 1.74 2.19 2.56 3.04 3.41 3.86 4.10 4.40 4.88 5.04 5.35 5.71 6.23 6.61 6.92 7.67 8.05 8.53 8.68 9.32 9.98 10.45 11.11 11.41 11.85 12.59 12.90 13.81 13.98 14.83 16.55 18.34 19.02 19.35 19.44 20.52 21.05 21.20 22.06 22.67 24.51 24.55 25.30 26.86 27.73 28.52 29.99

(−0.167, 0.333, 0.500): 1.53 1.90 2.16 2.46 2.93 3.21 3.45 3.66 4.15 4.51 4.90 5.40 5.84 6.16 6.45 6.91 7.03 8.49 9.19 9.49 9.87 10.28 10.67 10.94 11.46 11.96 12.41 13.04 13.33 14.24 14.47 16.59 18.00 19.10 19.26 19.77 20.07 20.94 21.61 22.29 23.17 23.79 24.48 26.36 27.15 27.86 28.66 29.80

(−0.333, −0.333, 0.000): 1.67 2.00 2.22 2.62 3.00 3.16 3.40 3.95 4.47 4.72 5.10 5.30 5.93 6.21 6.44 6.89 7.53 8.16 9.00 9.17 9.46 10.05 10.54 10.94 11.44 11.77 12.43 13.13 13.58 13.88 14.92 16.73 18.47 19.03 19.23 19.36 20.04 21.02 21.61 22.12 23.24 23.58 24.48 26.09 26.64 28.08 28.69 29.62
